# A search for the full decomposition for S1: Ta3Al5Te12N2

Its self-consistent runs, the preliminary ones and those for corrections included. Energies and band edges depend on the cutoff and k-points, and different programs and functionals share no zero
| Program | Functional | Cutoff (eV) | Cell | Å³/atom | k-points | Energy (eV) | Pressure (GPa) | Largest force (eV/Å) |
| --- | --- | --- | --- | --- | --- | --- | --- | --- |
| VASP | r2scan+rvv10 (spin) | 500 | Al2N2 | 10.408 | 21 | −38.05245 |  | 0.0016 |
| VASP | r2scan+rvv10 | 600 | Al2N2 | 10.348 | 15 | −38.04971 | 0.057 | 0.0006 |
| VASP | r2scan+rvv10 | 600 | Al2N2 | 10.348 | 56 | −38.05494 | 0.065 | 0.0033 |
| VASP | r2scan+rvv10 (spin) | 500 | Al16Te24 | 34.931 | 3 | −733.38029 |  | 0.0715 |
| VASP | r2scan+rvv10 | 600 | Al16Te24 | 33.431 | 3 | −733.45529 | 0.019 | 0.0060 |
| VASP | r2scan+rvv10 | 600 | Al16Te24 | 33.431 | 8 | −733.56705 | 0.002 | 0.0239 |
| VASP | r2scan+rvv10 (spin) | 500 | Ta4Te12 | 29.323 | 6 | −511.01486 |  | 0.3734 |
| VASP | r2scan+rvv10 | 600 | Ta4Te12 | 27.647 | 6 | −511.23868 | −0.017 | 0.0194 |
| VASP | r2scan+rvv10 | 600 | Ta4Te12 | 27.647 | 26 | −511.19658 | 0.136 | 0.0947 |
| VASP | r2scan+rvv10 (spin) | 500 | Ta4Te12 | 27.647 | 20 | −511.16764 |  | 0.1150 |
| VASP | r2scan+rvv10 | 500 | Ta4Te12 | 27.647 | 20 | −511.16764 |  | 0.1148 |
| VASP | r2scan+rvv10 | 600 | Ta4Te12 | 27.647 | 35 | −511.19339 | 0.135 | 0.0945 |
| VASP | r2scan+rvv10 (spin) | 500 | Ta3Te6 | 28.478 | 9 | −307.29369 |  | 0.1103 |
| VASP | r2scan+rvv10 (spin) | 600 | Ta3Te6 | 26.796 | 13 | −307.39054 | 0.010 | 0.0181 |
| VASP | r2scan+rvv10 (spin) | 600 | Ta3Te6 | 26.796 | 13 | −307.39055 | 0.007 | 0.0176 |
| VASP | r2scan+rvv10 (spin) | 500 | Ta3Te6 | 26.796 | 35 | −307.34752 |  | 0.1143 |
| VASP | r2scan+rvv10 | 500 | Ta3Te6 | 26.796 | 35 | −307.34752 |  | 0.1135 |
| VASP | r2scan+rvv10 | 600 | Ta3Te6 | 26.796 | 64 | −307.36762 | 0.099 | 0.1019 |
| VASP | r2scan+rvv10 | 600 | Ta3Te6 | 26.804 | 64 | −307.37714 | −0.033 | 0.0131 |
| VASP | r2scan+rvv10 (spin) | 500 | Ta8Al4Te16 | 28.326 | 5 | −849.05611 |  | 0.3804 |
| VASP | r2scan+rvv10 | 600 | Ta8Al4Te16 | 26.490 | 6 | −849.27464 | 0.070 | 0.0133 |
| VASP | r2scan+rvv10 (spin) | 500 | Ta8Al4Te16 | 26.490 | 14 | −849.24044 |  | 0.0434 |
| VASP | r2scan+rvv10 | 500 | Ta8Al4Te16 | 26.490 | 14 | −849.24045 |  | 0.0440 |
| VASP | r2scan+rvv10 | 600 | Ta8Al4Te16 | 26.490 | 26 | −849.28649 | 0.074 | 0.0253 |
| VASP | r2scan+rvv10 (spin) | 500 | Ta12Al4Te24 | 28.438 | 4 | −1258.32727 |  | 0.2888 |
| VASP | r2scan+rvv10 | 600 | Ta12Al4Te24 | 26.713 | 6 | −1258.83077 | 0.006 | 0.0031 |
| VASP | r2scan+rvv10 (spin) | 500 | Ta12Al4Te24 | 26.713 | 12 | −1258.75824 |  | 0.1537 |
| VASP | r2scan+rvv10 | 500 | Ta12Al4Te24 | 26.713 | 12 | −1258.75034 |  | 0.1849 |
| VASP | r2scan+rvv10 (spin) | 600 | Ta12Al4Te24 | 26.713 | 16 | −1258.84595 | −0.015 | 0.1333 |
| VASP | r2scan+rvv10 (spin) | 600 | Ta12Al4Te24 | 26.713 | 16 | −1258.84596 | −0.016 | 0.1335 |
